# Thermoelectric transport: Ca2Sn5I2O6, polymorph S5

The nominal charges in Ca2Sn5I2O6 are Ca +2, Sn +2, I -1 and O -2.

Seebeck coefficient from the bands alone at 300 K, by net doping, for S5 with a gap of 2.48 eV, in μV/K (VASP, r²SCAN without spin–orbit coupling; BoltzTraP2; ± is the largest change with a tenth of the k-points left out)
| State | Carriers | 10¹⁸ per cm³ | 10¹⁹ | 10²⁰ | 10¹⁹, with the rate following the density of states |
| --- | --- | --- | --- | --- | --- |
| S5 | holes | +486 | +291 ± 1 | +124 | +229 |
| S5 | electrons | −495 | −300 ± 1 | −132 | −243 |

No power factor or zT
Neither is given for holes and electrons, since their scattering wasn't calculated.
